# A shear to the peak of the stress for S41: SiMo3H22

Its self-consistent runs, the preliminary ones and those for corrections included. Energies and band edges depend on the cutoff and k-points, and different programs and functionals share no zero
| Program | Functional | Cutoff (eV) | Cell | Å³/atom | k-points | Energy (eV) | Pressure (GPa) | Largest force (eV/Å) |
| --- | --- | --- | --- | --- | --- | --- | --- | --- |
| Our DFT code | r2scan+rvv10 | 500 | Mo6Si2H44 | 12.377 | 41 | −31773.04824 | 0.000 | 0.0003 |
| Our DFT code | r2scan+rvv10 | 500 | Mo6Si2H44 | 12.378 | 73 | −31773.06072 | 0.006 | 0.0072 |
| Our DFT code | r2scan+rvv10 | 500 | Mo6Si2H44 | 12.378 | 62 | −31773.03995 | −0.047 | 0.0004 |
| Our DFT code | r2scan+rvv10 | 500 | Mo6Si2H44 | 12.502 | 62 | −31773.02877 | −0.248 | 0.0004 |
| Our DFT code | r2scan+rvv10 | 500 | Mo6Si2H44 | 12.502 | 62 | −31773.03952 | −0.057 | 0.0013 |
| Our DFT code | r2scan+rvv10 | 500 | Mo6Si2H44 | 12.502 | 62 | −31773.02532 | −0.252 | 0.0006 |
| Our DFT code | r2scan+rvv10 | 500 | Mo6Si2H44 | 12.378 | 62 | −31773.04053 | −0.047 | 0.0003 |
| Our DFT code | r2scan+rvv10 | 500 | Mo6Si2H44 | 12.378 | 62 | −31773.03997 | −0.038 | 0.0005 |
| Our DFT code | r2scan+rvv10 | 500 | Mo6Si2H44 | 12.355 | 62 | −31773.04132 | 0.010 | 0.0005 |
| Our DFT code | r2scan+rvv10 | 500 | Mo6Si2H44 | 12.363 | 62 | −31773.04135 | 0.000 | 0.0006 |
| Our DFT code | r2scan+rvv10 | 500 | Mo6Si2H44 | 12.316 | 62 | −31772.90404 | 0.148 | 0.0002 |
| Our DFT code | r2scan+rvv10 | 500 | Mo6Si2H44 | 12.442 | 62 | −31772.91043 | −0.021 | 0.0004 |
| Our DFT code | r2scan+rvv10 | 500 | Mo6Si2H44 | 12.401 | 62 | −31772.91069 | −0.011 | 0.0010 |
| Our DFT code | r2scan+rvv10 | 500 | Mo6Si2H44 | 12.368 | 62 | −31772.91149 | 0.007 | 0.0016 |
| Our DFT code | r2scan+rvv10 | 500 | Mo6Si2H44 | 12.363 | 62 | −31772.91368 | 0.012 | 0.0003 |
| Our DFT code | r2scan+rvv10 | 500 | Mo6Si2H44 | 12.337 | 62 | −31772.91402 | 0.022 | 0.0003 |
| Our DFT code | r2scan+rvv10 | 500 | Mo6Si2H44 | 12.370 | 62 | −31772.91410 | 0.001 | 0.0003 |
| Our DFT code | r2scan+rvv10 | 500 | Mo6Si2H44 | 12.367 | 62 | −31772.91354 | −0.004 | 0.0003 |
| Our DFT code | r2scan+rvv10 | 500 | Mo6Si2H44 | 12.367 | 62 | −31772.91391 | −0.000 | 0.0004 |
| Our DFT code | r2scan+rvv10 | 500 | Mo6Si2H44 | 12.371 | 62 | −31772.55086 | −0.027 | 0.0006 |
| Our DFT code | r2scan+rvv10 | 500 | Mo6Si2H44 | 12.416 | 62 | −31772.54750 | −0.012 | 0.0011 |
| Our DFT code | r2scan+rvv10 | 500 | Mo6Si2H44 | 12.449 | 62 | −31772.53898 | −0.030 | 0.0007 |
| Our DFT code | r2scan+rvv10 | 500 | Mo6Si2H44 | 12.475 | 62 | −31772.52720 | −0.054 | 0.0014 |
| Our DFT code | r2scan+rvv10 | 500 | Mo6Si2H44 | 12.481 | 62 | −31772.51158 | 0.024 | 0.0003 |
| Our DFT code | r2scan+rvv10 | 500 | Mo6Si2H44 | 12.489 | 62 | −31772.51747 | 0.014 | 0.0004 |
| Our DFT code | r2scan+rvv10 | 500 | Mo6Si2H44 | 12.467 | 62 | −31772.53296 | −0.025 | 0.0003 |
| Our DFT code | r2scan+rvv10 | 500 | Mo6Si2H44 | 12.424 | 62 | −31772.53921 | −0.027 | 0.0004 |
| Our DFT code | r2scan+rvv10 | 500 | Mo6Si2H44 | 12.390 | 62 | −31772.54145 | 0.008 | 0.0004 |
| Our DFT code | r2scan+rvv10 | 500 | Mo6Si2H44 | 12.365 | 62 | −31772.57494 | −0.070 | 0.0004 |
| Our DFT code | r2scan+rvv10 | 500 | Mo6Si2H44 | 12.339 | 62 | −31772.57694 | −0.131 | 0.0008 |
| Our DFT code | r2scan+rvv10 | 500 | Mo6Si2H44 | 12.312 | 62 | −31772.57618 | −0.140 | 0.0004 |
| Our DFT code | r2scan+rvv10 | 500 | Mo6Si2H44 | 12.259 | 62 | −31772.60765 | −0.166 | 0.0004 |
| Our DFT code | r2scan+rvv10 | 500 | Mo6Si2H44 | 12.565 | 62 | −31772.02468 | −0.025 | 0.0007 |
| Our DFT code | r2scan+rvv10 | 500 | Mo6Si2H44 | 12.530 | 62 | −31772.03536 | −0.075 | 0.0008 |
| Our DFT code | r2scan+rvv10 | 500 | Mo6Si2H44 | 12.465 | 62 | −31772.03833 | −0.080 | 0.0008 |
| Our DFT code | r2scan+rvv10 | 500 | Mo6Si2H44 | 12.395 | 62 | −31772.03904 | −0.062 | 0.0010 |
| Our DFT code | r2scan+rvv10 | 500 | Mo6Si2H44 | 12.334 | 62 | −31772.08037 | −0.061 | 0.0005 |
| Our DFT code | r2scan+rvv10 | 500 | Mo6Si2H44 | 12.291 | 62 | −31772.08828 | −0.038 | 0.0006 |
| Our DFT code | r2scan+rvv10 | 500 | Mo6Si2H44 | 12.299 | 62 | −31772.09811 | 0.004 | 0.0006 |
| Our DFT code | r2scan+rvv10 | 500 | Mo6Si2H44 | 12.361 | 62 | −31772.10088 | 0.020 | 0.0005 |
| Our DFT code | r2scan+rvv10 | 500 | Mo6Si2H44 | 12.560 | 62 | −31772.09530 | 0.045 | 0.0005 |
| Our DFT code | r2scan+rvv10 | 500 | Mo6Si2H44 | 12.665 | 62 | −31772.08118 | 0.050 | 0.0004 |
| Our DFT code | r2scan+rvv10 | 500 | Mo6Si2H44 | 12.713 | 62 | −31772.06621 | 0.038 | 0.0012 |
| Our DFT code | r2scan+rvv10 | 500 | Mo6Si2H44 | 12.650 | 62 | −31772.05872 | −0.031 | 0.0007 |
| Our DFT code | r2scan+rvv10 | 500 | Mo6Si2H44 | 12.462 | 62 | −31772.06781 | −0.094 | 0.0004 |
| Our DFT code | r2scan+rvv10 | 500 | Mo6Si2H44 | 12.255 | 62 | −31771.62483 | 0.208 | 0.0014 |
| Our DFT code | r2scan+rvv10 | 500 | Mo6Si2H44 | 12.580 | 62 | −31771.64328 | −0.015 | 0.0009 |
| Our DFT code | r2scan+rvv10 | 500 | Mo6Si2H44 | 12.564 | 62 | −31771.64307 | −0.018 | 0.0004 |
| Our DFT code | r2scan+rvv10 | 500 | Mo6Si2H44 | 12.567 | 62 | −31771.64281 | −0.002 | 0.0005 |
| Our DFT code | r2scan+rvv10 | 500 | Mo6Si2H44 | 12.593 | 62 | −31771.64301 | 0.012 | 0.0008 |
| Our DFT code | r2scan+rvv10 | 500 | Mo6Si2H44 | 12.621 | 62 | −31771.64368 | 0.009 | 0.0007 |
| Our DFT code | r2scan+rvv10 | 500 | Mo6Si2H44 | 12.881 | 62 | −31771.05361 | 0.237 | 0.0004 |
| Our DFT code | r2scan+rvv10 | 500 | Mo6Si2H44 | 13.058 | 62 | −31771.05240 | 0.056 | 0.0011 |
| Our DFT code | r2scan+rvv10 | 500 | Mo6Si2H44 | 13.200 | 62 | −31771.03102 | −0.024 | 0.0008 |
| Our DFT code | r2scan+rvv10 | 500 | Mo6Si2H44 | 13.356 | 62 | −31771.02516 | −0.105 | 0.0002 |
| Our DFT code | r2scan+rvv10 | 500 | Mo6Si2H44 | 13.510 | 62 | −31771.00160 | −0.169 | 0.0003 |
| Our DFT code | r2scan+rvv10 | 500 | Mo6Si2H44 | 13.647 | 62 | −31770.97198 | −0.214 | 0.0003 |
| Our DFT code | r2scan+rvv10 | 500 | Mo6Si2H44 | 13.815 | 62 | −31770.95567 | −0.264 | 0.0008 |
| Our DFT code | r2scan+rvv10 | 500 | Mo6Si2H44 | 13.984 | 62 | −31770.92817 | −0.297 | 0.0004 |
| Our DFT code | r2scan+rvv10 | 500 | Mo6Si2H44 | 14.174 | 62 | −31770.91006 | −0.339 | 0.0005 |
| Our DFT code | r2scan+rvv10 | 500 | Mo6Si2H44 | 14.364 | 62 | −31770.88319 | −0.367 | 0.0009 |
| Our DFT code | r2scan+rvv10 | 500 | Mo6Si2H44 | 14.544 | 62 | −31770.85947 | −0.398 | 0.0007 |
| Our DFT code | r2scan+rvv10 | 500 | Mo6Si2H44 | 14.724 | 62 | −31770.83371 | −0.426 | 0.0005 |
| Our DFT code | r2scan+rvv10 | 500 | Mo6Si2H44 | 14.870 | 62 | −31770.80600 | −0.446 | 0.0003 |
